# Thermal expansion and heat capacity: Ca9Ge4Kr5O27, polymorph S3

The nominal charges in Ca9Ge4Kr5O27 are Ca +2, Ge +4, Kr +4 and O -2.

The phonons here are calculated in the learned interatomic potential that was used for the structure search.

## Polymorph S3

The structure (P1, 45 atoms) was taken from DFT and relaxed again in the learned potential, since phonons need a structure at rest in the forces that are used. Its volume went from 18.212 to 19.085 Å³ per atom, a change of 4.8%, and the furthest that an atom moved within the cell was 0.690 Å. The conventional cell is then a = 5.779, b = 8.297 and c = 18.514 Å, with α = 79.1°, β = 80.2° and γ = 88.6°.

The force constants come from moving each of the 45 atoms of the primitive cell by ±0.02 Å along three axes, in a supercell of 2115 atoms whose shortest repeat is 36.8 Å. On a mesh of 12×8×4 wave vectors, which avoids Γ, the frequencies reach 48.20 THz and average 9.46 THz. As interpolated, the lowest is imaginary, at 0.22i THz, and the 0.21% of the modes that are imaginary or under 0.1 THz are left out of every sum.

The softest interpolated modes were calculated again in supercells that hold their wave vectors, which are given in the conventional cell's reciprocal axes.

| q | Atoms in the supercell | Lowest mode as interpolated (THz) | Calculated directly (THz) |
| --- | --- | --- | --- |
| (−1/2, 1/2, −1) | 90 | 0.25i | 0.25i |

The harmonic modes give the following.

| T (K) | Heat capacity at a fixed cell (J/(K mol of atoms)) | Vibrational entropy (J/(K mol of atoms)) |
| --- | --- | --- |
| 50 | 7.11 | 6.40 |
| 100 | 11.91 | 12.91 |
| 150 | 15.10 | 18.38 |
| 200 | 17.27 | 23.04 |
| 250 | 18.82 | 27.07 |
| 300 | 19.96 | 30.61 |
| 350 | 20.82 | 33.75 |
| 400 | 21.48 | 36.58 |
| 450 | 22.00 | 39.14 |
| 500 | 22.42 | 41.48 |
| 600 | 23.03 | 45.63 |
| 700 | 23.44 | 49.21 |
| 800 | 23.74 | 52.36 |
| 900 | 23.95 | 55.17 |
| 1000 | 24.11 | 57.70 |

As a test, six supercells were drawn from the harmonic phonons' own distribution of displacements, with zero-point motion. This is the rms force that the harmonic constants miss in them, as a share of the whole, at the first of 100, 300 and 600 K where it passes 40%. The test's supercell is smaller than the phonons', and has harmonic constants of its own. A large share need not shift an element's mean frequency much.

| T (K) | All atoms of S3 | O | Ca | Ge | Kr |
| --- | --- | --- | --- | --- | --- |
| 100 | 75% | 80% | 23% | 20% | 60% |

Polymorph S3's thermal expansion couldn't be calculated. To first order, warming to 300 K would strain it by 2.3% in the mean and 6.8% along one direction, and that theory is used only up to 1.7% and 3%. On the 12×8×4 mesh that gives the expansion, which can miss softer modes between its points, its lowest interpolated branch reaches 0.22i THz, and so soft a branch can make the strains from warming far too large. For these phonons DFT's structure of S3 was relaxed afresh in the learned potential, which changed it by 4.8% in volume and up to 0.69 Å in an atom's place. The phonons are those of the result, which can differ from the search's structure too. With the force constants interpolated between the supercell's own wave vectors, S3 has imaginary modes down to 0.25i THz, which are left out of any sum that meets them. At q = (−1/2, 1/2, −1) in the conventional cell's reciprocal axes, interpolation gives 0.25i THz, and a supercell that holds that wave vector gives 0.25i THz. So the potential has a weak instability there, and values that hang on the lowest modes are unsure. The potential has no spins, so magnetic order, its heat capacity and its coupling to the lattice are left out. In S3 75% of the rms force at 100 K isn't harmonic, so its values at that temperature and above are rough. No separate long-range electric term is added to the phonons, so the splitting of longitudinal from transverse optical modes is missing at Γ and rough near it. Values above room temperature assume that the phase survives.
